# Phonons of S9 in DFT: Ta3Al5Te12N2

Calculated with VASP (r²SCAN+rVV10) and phonopy.

## The displacements

| Run | Atom | Displacement (Å) | Energy above the undisplaced cell (meV) | Restoring force over displacement (eV/Å²) | Electronic steps |
| --- | --- | --- | --- | --- | --- |
| 1 | N 1 | 0.0200 0.0000 −0.0000 | 1.75 | 16.069 | 15 |
| 2 | N 1 | 0.0018 0.0199 −0.0000 | −0.34 | 6.065 | 15 |
| 3 | N 1 | 0.0031 0.0036 0.0194 | 5.29 | 23.357 | 13 |
| 4 | N 2 | 0.0200 0.0000 −0.0000 | 0.86 | 3.985 | 15 |
| 5 | N 2 | 0.0018 0.0199 −0.0000 | 6.04 | 29.764 | 13 |
| 6 | N 2 | 0.0031 0.0036 0.0194 | 5.47 | 28.456 | 13 |
| 7 | N 3 | 0.0200 0.0000 −0.0000 | 5.38 | 17.140 | 13 |
| 8 | N 3 | 0.0018 0.0199 −0.0000 | 1.01 | 8.159 | 13 |
| 9 | N 3 | 0.0031 0.0036 0.0194 | 5.27 | 23.075 | 13 |
| 10 | N 4 | 0.0200 0.0000 −0.0000 | 0.74 | 3.764 | 13 |
| 11 | N 4 | 0.0018 0.0199 −0.0000 | 4.89 | 25.620 | 13 |
| 12 | N 4 | 0.0031 0.0036 0.0194 | 6.18 | 33.118 | 13 |
| 13 | Al 5 | 0.0200 0.0000 −0.0000 | 1.68 | 9.127 | 15 |
| 14 | Al 5 | 0.0018 0.0199 −0.0000 | 2.44 | 10.702 | 15 |
| 15 | Al 5 | 0.0031 0.0036 0.0194 | 1.61 | 7.671 | 13 |
| 16 | Al 6 | 0.0200 0.0000 −0.0000 | 1.74 | 9.456 | 15 |
| 17 | Al 6 | 0.0018 0.0199 −0.0000 | 2.28 | 10.977 | 13 |
| 18 | Al 6 | 0.0031 0.0036 0.0194 | 1.89 | 7.969 | 15 |
| 19 | Al 7 | 0.0200 0.0000 −0.0000 | 1.63 | 8.842 | 13 |
| 20 | Al 7 | 0.0018 0.0199 −0.0000 | 3.00 | 14.552 | 15 |
| 21 | Al 7 | 0.0031 0.0036 0.0194 | 2.18 | 10.147 | 15 |
| 22 | Al 8 | 0.0200 0.0000 −0.0000 | 1.82 | 8.998 | 15 |
| 23 | Al 8 | 0.0018 0.0199 −0.0000 | 5.05 | 24.762 | 13 |
| 24 | Al 8 | 0.0031 0.0036 0.0194 | 2.18 | 9.069 | 15 |
| 25 | Al 9 | 0.0200 0.0000 −0.0000 | 1.56 | 8.344 | 15 |
| 26 | Al 9 | 0.0018 0.0199 −0.0000 | 1.26 | 9.911 | 15 |
| 27 | Al 9 | 0.0031 0.0036 0.0194 | 3.57 | 21.080 | 13 |
| 28 | Al 10 | 0.0200 0.0000 −0.0000 | 2.09 | 9.151 | 15 |
| 29 | Al 10 | 0.0018 0.0199 −0.0000 | 2.26 | 8.962 | 15 |
| 30 | Al 10 | 0.0031 0.0036 0.0194 | 1.88 | 9.561 | 15 |
| 31 | Al 11 | 0.0200 0.0000 −0.0000 | 1.71 | 8.137 | 13 |
| 32 | Al 11 | 0.0018 0.0199 −0.0000 | 1.82 | 9.534 | 15 |
| 33 | Al 11 | 0.0031 0.0036 0.0194 | 1.41 | 7.700 | 15 |
| 34 | Al 12 | 0.0200 0.0000 −0.0000 | 1.80 | 8.523 | 13 |
| 35 | Al 12 | 0.0018 0.0199 −0.0000 | 3.29 | 12.164 | 13 |
| 36 | Al 12 | 0.0031 0.0036 0.0194 | 3.30 | 14.146 | 13 |
| 37 | Al 13 | 0.0200 0.0000 −0.0000 | 1.09 | 6.516 | 13 |
| 38 | Al 13 | 0.0018 0.0199 −0.0000 | 4.66 | 22.556 | 13 |
| 39 | Al 13 | 0.0031 0.0036 0.0194 | 3.05 | 13.303 | 13 |
| 40 | Al 14 | 0.0200 0.0000 −0.0000 | 1.28 | 5.676 | 15 |
| 41 | Al 14 | 0.0018 0.0199 −0.0000 | 3.08 | 12.252 | 13 |
| 42 | Al 14 | 0.0031 0.0036 0.0194 | 4.25 | 20.292 | 13 |
| 43 | Te 15 | 0.0200 0.0000 −0.0000 | 2.30 | 10.083 | 13 |
| 44 | Te 15 | 0.0018 0.0199 −0.0000 | 0.86 | 2.061 | 15 |
| 45 | Te 15 | 0.0031 0.0036 0.0194 | 2.18 | 7.104 | 15 |
| 46 | Te 16 | 0.0200 0.0000 −0.0000 | 1.82 | 10.143 | 15 |
| 47 | Te 16 | 0.0018 0.0199 −0.0000 | 1.22 | 6.215 | 15 |
| 48 | Te 16 | 0.0031 0.0036 0.0194 | 0.51 | 5.359 | 15 |
| 49 | Te 17 | 0.0200 0.0000 −0.0000 | 0.19 | 7.543 | 13 |
| 50 | Te 17 | 0.0018 0.0199 −0.0000 | 0.45 | 5.213 | 13 |
| 51 | Te 17 | 0.0031 0.0036 0.0194 | 2.88 | 5.417 | 15 |
| 52 | Te 18 | 0.0200 0.0000 −0.0000 | 2.33 | 10.228 | 15 |
| 53 | Te 18 | 0.0018 0.0199 −0.0000 | 1.43 | 9.094 | 13 |
| 54 | Te 18 | 0.0031 0.0036 0.0194 | −0.50 | 1.284 | 13 |
| 55 | Te 19 | 0.0200 0.0000 −0.0000 | 1.27 | 5.673 | 13 |
| 56 | Te 19 | 0.0018 0.0199 −0.0000 | 1.84 | 9.408 | 13 |
| 57 | Te 19 | 0.0031 0.0036 0.0194 | 1.87 | 8.507 | 13 |
| 58 | Te 20 | 0.0200 0.0000 −0.0000 | 1.09 | 5.206 | 13 |
| 59 | Te 20 | 0.0018 0.0199 −0.0000 | 2.78 | 8.922 | 13 |
| 60 | Te 20 | 0.0031 0.0036 0.0194 | 0.36 | 4.458 | 15 |
| 61 | Te 21 | 0.0200 0.0000 −0.0000 | 1.00 | 7.019 | 15 |
| 62 | Te 21 | 0.0018 0.0199 −0.0000 | 1.50 | 8.098 | 13 |
| 63 | Te 21 | 0.0031 0.0036 0.0194 | 0.90 | 5.461 | 15 |
| 64 | Te 22 | 0.0200 0.0000 −0.0000 | 1.79 | 8.527 | 13 |
| 65 | Te 22 | 0.0018 0.0199 −0.0000 | 0.67 | 3.572 | 15 |
| 66 | Te 22 | 0.0031 0.0036 0.0194 | 1.02 | 8.148 | 13 |
| 67 | Te 23 | 0.0200 0.0000 −0.0000 | 1.33 | 5.764 | 13 |
| 68 | Te 23 | 0.0018 0.0199 −0.0000 | 0.92 | 8.507 | 13 |
| 69 | Te 23 | 0.0031 0.0036 0.0194 | 1.98 | 6.843 | 13 |
| 70 | Te 24 | 0.0200 0.0000 −0.0000 | 1.59 | 6.824 | 13 |
| 71 | Te 24 | 0.0018 0.0199 −0.0000 | 1.61 | 9.150 | 15 |
| 72 | Te 24 | 0.0031 0.0036 0.0194 | 1.66 | 10.701 | 13 |
| 73 | Te 25 | 0.0200 0.0000 −0.0000 | 0.26 | 3.525 | 15 |
| 74 | Te 25 | 0.0018 0.0199 −0.0000 | 2.71 | 6.484 | 13 |
| 75 | Te 25 | 0.0031 0.0036 0.0194 | −2.18 | 4.884 | 13 |
| 76 | Te 26 | 0.0200 0.0000 −0.0000 | 1.80 | 7.706 | 15 |
| 77 | Te 26 | 0.0018 0.0199 −0.0000 | 1.14 | 6.886 | 13 |
| 78 | Te 26 | 0.0031 0.0036 0.0194 | 1.16 | 8.661 | 15 |
| 79 | Te 27 | 0.0200 0.0000 −0.0000 | 1.51 | 8.698 | 15 |
| 80 | Te 27 | 0.0018 0.0199 −0.0000 | 0.20 | 5.672 | 13 |
| 81 | Te 27 | 0.0031 0.0036 0.0194 | 1.28 | 4.753 | 15 |
| 82 | Te 28 | 0.0200 0.0000 −0.0000 | 2.34 | 10.189 | 13 |
| 83 | Te 28 | 0.0018 0.0199 −0.0000 | 0.70 | 5.386 | 15 |
| 84 | Te 28 | 0.0031 0.0036 0.0194 | 0.66 | 6.045 | 13 |
| 85 | Te 29 | 0.0200 0.0000 −0.0000 | −0.13 | 1.414 | 13 |
| 86 | Te 29 | 0.0018 0.0199 −0.0000 | 2.28 | 6.928 | 13 |
| 87 | Te 29 | 0.0031 0.0036 0.0194 | 0.66 | 5.777 | 13 |
| 88 | Te 30 | 0.0200 0.0000 −0.0000 | 1.83 | 9.460 | 13 |
| 89 | Te 30 | 0.0018 0.0199 −0.0000 | 0.44 | 6.735 | 13 |
| 90 | Te 30 | 0.0031 0.0036 0.0194 | 2.30 | 4.894 | 13 |
| 91 | Te 31 | 0.0200 0.0000 −0.0000 | 1.42 | 6.115 | 15 |
| 92 | Te 31 | 0.0018 0.0199 −0.0000 | 2.49 | 11.167 | 13 |
| 93 | Te 31 | 0.0031 0.0036 0.0194 | 2.11 | 8.588 | 15 |
| 94 | Te 32 | 0.0200 0.0000 −0.0000 | 1.67 | 7.242 | 15 |
| 95 | Te 32 | 0.0018 0.0199 −0.0000 | 3.02 | 14.115 | 13 |
| 96 | Te 32 | 0.0031 0.0036 0.0194 | 2.00 | 6.911 | 15 |
| 97 | Te 33 | 0.0200 0.0000 −0.0000 | 1.93 | 8.352 | 15 |
| 98 | Te 33 | 0.0018 0.0199 −0.0000 | 1.10 | 6.767 | 13 |
| 99 | Te 33 | 0.0031 0.0036 0.0194 | 1.99 | 6.232 | 13 |
| 100 | Te 34 | 0.0200 0.0000 −0.0000 | 1.39 | 7.668 | 13 |
| 101 | Te 34 | 0.0018 0.0199 −0.0000 | 0.28 | 1.365 | 13 |
| 102 | Te 34 | 0.0031 0.0036 0.0194 | 1.70 | 9.273 | 13 |
| 103 | Te 35 | 0.0200 0.0000 −0.0000 | 1.19 | 5.758 | 15 |
| 104 | Te 35 | 0.0018 0.0199 −0.0000 | 2.21 | 11.596 | 13 |
| 105 | Te 35 | 0.0031 0.0036 0.0194 | 0.90 | 5.894 | 15 |
| 106 | Te 36 | 0.0200 0.0000 −0.0000 | 1.35 | 4.593 | 15 |
| 107 | Te 36 | 0.0018 0.0199 −0.0000 | 0.43 | 6.365 | 15 |
| 108 | Te 36 | 0.0031 0.0036 0.0194 | 2.33 | 9.323 | 15 |
| 109 | Te 37 | 0.0200 0.0000 −0.0000 | 2.67 | 2.663 | 15 |
| 110 | Te 37 | 0.0018 0.0199 −0.0000 | 1.31 | 7.862 | 13 |
| 111 | Te 37 | 0.0031 0.0036 0.0194 | 1.48 | 2.460 | 15 |
| 112 | Te 38 | 0.0200 0.0000 −0.0000 | 1.40 | 8.802 | 13 |
| 113 | Te 38 | 0.0018 0.0199 −0.0000 | 0.68 | 6.374 | 13 |
| 114 | Te 38 | 0.0031 0.0036 0.0194 | 1.52 | 6.614 | 13 |
| 115 | Ta 39 | 0.0200 0.0000 −0.0000 | 2.39 | 9.867 | 15 |
| 116 | Ta 39 | 0.0018 0.0199 −0.0000 | 1.58 | 9.402 | 13 |
| 117 | Ta 39 | 0.0031 0.0036 0.0194 | 1.21 | 13.193 | 13 |
| 118 | Ta 40 | 0.0200 0.0000 −0.0000 | 3.48 | 9.271 | 15 |
| 119 | Ta 40 | 0.0018 0.0199 −0.0000 | 3.73 | 13.459 | 13 |
| 120 | Ta 40 | 0.0031 0.0036 0.0194 | 3.01 | 17.973 | 13 |
| 121 | Ta 41 | 0.0200 0.0000 −0.0000 | 5.56 | 13.097 | 13 |
| 122 | Ta 41 | 0.0018 0.0199 −0.0000 | 3.60 | 14.560 | 15 |
| 123 | Ta 41 | 0.0031 0.0036 0.0194 | 5.47 | 20.534 | 13 |
| 124 | Ta 42 | 0.0200 0.0000 −0.0000 | 4.02 | 21.368 | 13 |
| 125 | Ta 42 | 0.0018 0.0199 −0.0000 | 3.79 | 19.218 | 15 |
| 126 | Ta 42 | 0.0031 0.0036 0.0194 | 3.43 | 18.842 | 15 |
| 127 | Ta 43 | 0.0200 0.0000 −0.0000 | −1.44 | 11.358 | 15 |
| 128 | Ta 43 | 0.0018 0.0199 −0.0000 | 4.47 | 15.561 | 15 |
| 129 | Ta 43 | 0.0031 0.0036 0.0194 | 1.38 | 17.881 | 13 |
| 130 | Ta 44 | 0.0200 0.0000 −0.0000 | −0.22 | 13.900 | 13 |
| 131 | Ta 44 | 0.0018 0.0199 −0.0000 | 3.00 | 14.374 | 15 |
| 132 | Ta 44 | 0.0031 0.0036 0.0194 | 5.27 | 20.237 | 15 |
| 133 | N 1 | −0.0200 −0.0000 0.0000 | 4.65 | 15.996 | 13 |
| 134 | N 1 | −0.0018 −0.0199 0.0000 | 2.77 | 6.086 | 13 |
| 135 | N 1 | −0.0031 −0.0036 −0.0194 | 4.11 | 23.693 | 13 |
| 136 | N 2 | −0.0200 −0.0000 0.0000 | 0.73 | 4.009 | 15 |
| 137 | N 2 | −0.0018 −0.0199 0.0000 | 6.07 | 30.855 | 13 |
| 138 | N 2 | −0.0031 −0.0036 −0.0194 | 5.54 | 26.644 | 15 |
| 139 | N 3 | −0.0200 −0.0000 0.0000 | 1.50 | 17.268 | 13 |
| 140 | N 3 | −0.0018 −0.0199 0.0000 | 2.23 | 8.040 | 15 |
| 141 | N 3 | −0.0031 −0.0036 −0.0194 | 3.95 | 23.047 | 13 |
| 142 | N 4 | −0.0200 −0.0000 0.0000 | 0.77 | 3.772 | 13 |
| 143 | N 4 | −0.0018 −0.0199 0.0000 | 5.74 | 27.608 | 13 |
| 144 | N 4 | −0.0031 −0.0036 −0.0194 | 6.85 | 32.046 | 13 |
| 145 | Al 5 | −0.0200 −0.0000 0.0000 | 1.96 | 9.128 | 15 |
| 146 | Al 5 | −0.0018 −0.0199 0.0000 | 1.84 | 10.739 | 13 |
| 147 | Al 5 | −0.0031 −0.0036 −0.0194 | 1.36 | 7.252 | 15 |
| 148 | Al 6 | −0.0200 −0.0000 0.0000 | 2.04 | 9.447 | 13 |
| 149 | Al 6 | −0.0018 −0.0199 0.0000 | 2.03 | 10.571 | 13 |
| 150 | Al 6 | −0.0031 −0.0036 −0.0194 | 1.39 | 8.497 | 15 |
| 151 | Al 7 | −0.0200 −0.0000 0.0000 | 1.89 | 8.763 | 15 |
| 152 | Al 7 | −0.0018 −0.0199 0.0000 | 2.90 | 15.045 | 13 |
| 153 | Al 7 | −0.0031 −0.0036 −0.0194 | 1.87 | 10.098 | 13 |
| 154 | Al 8 | −0.0200 −0.0000 0.0000 | 1.80 | 9.092 | 13 |
| 155 | Al 8 | −0.0018 −0.0199 0.0000 | 4.46 | 22.841 | 13 |
| 156 | Al 8 | −0.0031 −0.0036 −0.0194 | 1.49 | 9.355 | 13 |
| 157 | Al 9 | −0.0200 −0.0000 0.0000 | 1.76 | 8.319 | 15 |
| 158 | Al 9 | −0.0018 −0.0199 0.0000 | 2.59 | 9.379 | 15 |
| 159 | Al 9 | −0.0031 −0.0036 −0.0194 | 5.20 | 22.826 | 13 |
| 160 | Al 10 | −0.0200 −0.0000 0.0000 | 1.56 | 9.150 | 15 |
| 161 | Al 10 | −0.0018 −0.0199 0.0000 | 1.33 | 9.014 | 13 |
| 162 | Al 10 | −0.0031 −0.0036 −0.0194 | 1.87 | 9.186 | 13 |
| 163 | Al 11 | −0.0200 −0.0000 0.0000 | 1.55 | 8.151 | 15 |
| 164 | Al 11 | −0.0018 −0.0199 0.0000 | 1.92 | 9.173 | 13 |
| 165 | Al 11 | −0.0031 −0.0036 −0.0194 | 1.76 | 8.159 | 13 |
| 166 | Al 12 | −0.0200 −0.0000 0.0000 | 1.62 | 8.617 | 15 |
| 167 | Al 12 | −0.0018 −0.0199 0.0000 | 1.60 | 12.347 | 15 |
| 168 | Al 12 | −0.0031 −0.0036 −0.0194 | 2.21 | 13.452 | 13 |
| 169 | Al 13 | −0.0200 −0.0000 0.0000 | 1.50 | 6.452 | 15 |
| 170 | Al 13 | −0.0018 −0.0199 0.0000 | 4.05 | 21.018 | 13 |
| 171 | Al 13 | −0.0031 −0.0036 −0.0194 | 2.38 | 13.831 | 13 |
| 172 | Al 14 | −0.0200 −0.0000 0.0000 | 1.00 | 5.781 | 13 |
| 173 | Al 14 | −0.0018 −0.0199 0.0000 | 1.71 | 11.786 | 15 |
| 174 | Al 14 | −0.0031 −0.0036 −0.0194 | 4.19 | 21.941 | 13 |
| 175 | Te 15 | −0.0200 −0.0000 0.0000 | 1.71 | 10.025 | 15 |
| 176 | Te 15 | −0.0018 −0.0199 0.0000 | −0.05 | 2.020 | 13 |
| 177 | Te 15 | −0.0031 −0.0036 −0.0194 | 0.68 | 7.246 | 15 |
| 178 | Te 16 | −0.0200 −0.0000 0.0000 | 2.21 | 10.085 | 15 |
| 179 | Te 16 | −0.0018 −0.0199 0.0000 | 1.24 | 6.154 | 15 |
| 180 | Te 16 | −0.0031 −0.0036 −0.0194 | 1.59 | 5.164 | 13 |
| 181 | Te 17 | −0.0200 −0.0000 0.0000 | 2.80 | 7.404 | 15 |
| 182 | Te 17 | −0.0018 −0.0199 0.0000 | 1.66 | 5.382 | 15 |
| 183 | Te 17 | −0.0031 −0.0036 −0.0194 | −0.72 | 5.370 | 13 |
| 184 | Te 18 | −0.0200 −0.0000 0.0000 | 1.76 | 10.253 | 13 |
| 185 | Te 18 | −0.0018 −0.0199 0.0000 | 2.14 | 8.818 | 15 |
| 186 | Te 18 | −0.0031 −0.0036 −0.0194 | 1.02 | 1.311 | 15 |
| 187 | Te 19 | −0.0200 −0.0000 0.0000 | 1.00 | 5.668 | 15 |
| 188 | Te 19 | −0.0018 −0.0199 0.0000 | 1.85 | 9.069 | 15 |
| 189 | Te 19 | −0.0031 −0.0036 −0.0194 | 1.59 | 8.835 | 15 |
| 190 | Te 20 | −0.0200 −0.0000 0.0000 | 0.98 | 5.195 | 15 |
| 191 | Te 20 | −0.0018 −0.0199 0.0000 | 0.84 | 9.171 | 13 |
| 192 | Te 20 | −0.0031 −0.0036 −0.0194 | 1.41 | 4.423 | 13 |
| 193 | Te 21 | −0.0200 −0.0000 0.0000 | 1.78 | 6.949 | 15 |
| 194 | Te 21 | −0.0018 −0.0199 0.0000 | 1.83 | 8.528 | 13 |
| 195 | Te 21 | −0.0031 −0.0036 −0.0194 | 1.29 | 5.554 | 15 |
| 196 | Te 22 | −0.0200 −0.0000 0.0000 | 1.50 | 7.930 | 15 |
| 197 | Te 22 | −0.0018 −0.0199 0.0000 | 0.71 | 3.370 | 13 |
| 198 | Te 22 | −0.0031 −0.0036 −0.0194 | 2.17 | 7.819 | 13 |
| 199 | Te 23 | −0.0200 −0.0000 0.0000 | 0.97 | 5.786 | 15 |
| 200 | Te 23 | −0.0018 −0.0199 0.0000 | 2.48 | 8.473 | 13 |
| 201 | Te 23 | −0.0031 −0.0036 −0.0194 | 0.71 | 6.645 | 15 |
| 202 | Te 24 | −0.0200 −0.0000 0.0000 | 1.14 | 6.852 | 15 |
| 203 | Te 24 | −0.0018 −0.0199 0.0000 | 2.12 | 9.539 | 13 |
| 204 | Te 24 | −0.0031 −0.0036 −0.0194 | 2.72 | 11.206 | 15 |
| 205 | Te 25 | −0.0200 −0.0000 0.0000 | 1.13 | 3.428 | 13 |
| 206 | Te 25 | −0.0018 −0.0199 0.0000 | −0.04 | 6.886 | 15 |
| 207 | Te 25 | −0.0031 −0.0036 −0.0194 | 4.14 | 4.939 | 15 |
| 208 | Te 26 | −0.0200 −0.0000 0.0000 | 1.28 | 7.747 | 13 |
| 209 | Te 26 | −0.0018 −0.0199 0.0000 | 1.58 | 6.733 | 15 |
| 210 | Te 26 | −0.0031 −0.0036 −0.0194 | 2.21 | 8.200 | 13 |
| 211 | Te 27 | −0.0200 −0.0000 0.0000 | 1.95 | 8.632 | 13 |
| 212 | Te 27 | −0.0018 −0.0199 0.0000 | 2.09 | 5.802 | 15 |
| 213 | Te 27 | −0.0031 −0.0036 −0.0194 | 0.64 | 4.834 | 13 |
| 214 | Te 28 | −0.0200 −0.0000 0.0000 | 1.74 | 10.248 | 15 |
| 215 | Te 28 | −0.0018 −0.0199 0.0000 | 1.45 | 5.365 | 13 |
| 216 | Te 28 | −0.0031 −0.0036 −0.0194 | 1.70 | 5.809 | 15 |
| 217 | Te 29 | −0.0200 −0.0000 0.0000 | 0.69 | 1.427 | 15 |
| 218 | Te 29 | −0.0018 −0.0199 0.0000 | 0.58 | 7.397 | 15 |
| 219 | Te 29 | −0.0031 −0.0036 −0.0194 | 1.67 | 5.894 | 15 |
| 220 | Te 30 | −0.0200 −0.0000 0.0000 | 1.94 | 9.442 | 15 |
| 221 | Te 30 | −0.0018 −0.0199 0.0000 | 2.24 | 6.678 | 13 |
| 222 | Te 30 | −0.0031 −0.0036 −0.0194 | −0.36 | 4.841 | 15 |
| 223 | Te 31 | −0.0200 −0.0000 0.0000 | 1.02 | 6.107 | 13 |
| 224 | Te 31 | −0.0018 −0.0199 0.0000 | 1.87 | 10.630 | 15 |
| 225 | Te 31 | −0.0031 −0.0036 −0.0194 | 1.40 | 9.022 | 13 |
| 226 | Te 32 | −0.0200 −0.0000 0.0000 | 1.23 | 7.242 | 13 |
| 227 | Te 32 | −0.0018 −0.0199 0.0000 | 2.76 | 14.792 | 13 |
| 228 | Te 32 | −0.0031 −0.0036 −0.0194 | 0.71 | 6.683 | 13 |
| 229 | Te 33 | −0.0200 −0.0000 0.0000 | 1.42 | 8.419 | 13 |
| 230 | Te 33 | −0.0018 −0.0199 0.0000 | 1.68 | 7.162 | 15 |
| 231 | Te 33 | −0.0031 −0.0036 −0.0194 | 0.51 | 6.275 | 15 |
| 232 | Te 34 | −0.0200 −0.0000 0.0000 | 1.79 | 8.277 | 15 |
| 233 | Te 34 | −0.0018 −0.0199 0.0000 | 0.27 | 1.392 | 13 |
| 234 | Te 34 | −0.0031 −0.0036 −0.0194 | 1.89 | 8.716 | 15 |
| 235 | Te 35 | −0.0200 −0.0000 0.0000 | 1.11 | 5.754 | 13 |
| 236 | Te 35 | −0.0018 −0.0199 0.0000 | 2.35 | 11.235 | 13 |
| 237 | Te 35 | −0.0031 −0.0036 −0.0194 | 1.45 | 5.871 | 13 |
| 238 | Te 36 | −0.0200 −0.0000 0.0000 | 0.49 | 4.597 | 13 |
| 239 | Te 36 | −0.0018 −0.0199 0.0000 | 2.13 | 6.468 | 13 |
| 240 | Te 36 | −0.0031 −0.0036 −0.0194 | 1.50 | 9.840 | 13 |
| 241 | Te 37 | −0.0200 −0.0000 0.0000 | −1.53 | 3.096 | 13 |
| 242 | Te 37 | −0.0018 −0.0199 0.0000 | 1.92 | 8.330 | 15 |
| 243 | Te 37 | −0.0031 −0.0036 −0.0194 | −0.50 | 2.463 | 13 |
| 244 | Te 38 | −0.0200 −0.0000 0.0000 | 2.10 | 8.741 | 15 |
| 245 | Te 38 | −0.0018 −0.0199 0.0000 | 1.85 | 6.292 | 15 |
| 246 | Te 38 | −0.0031 −0.0036 −0.0194 | 1.04 | 6.214 | 15 |
| 247 | Ta 39 | −0.0200 −0.0000 0.0000 | 1.54 | 9.830 | 13 |
| 248 | Ta 39 | −0.0018 −0.0199 0.0000 | 2.16 | 9.321 | 15 |
| 249 | Ta 39 | −0.0031 −0.0036 −0.0194 | 3.96 | 12.716 | 15 |
| 250 | Ta 40 | −0.0200 −0.0000 0.0000 | 0.33 | 9.850 | 13 |
| 251 | Ta 40 | −0.0018 −0.0199 0.0000 | 1.67 | 13.543 | 15 |
| 252 | Ta 40 | −0.0031 −0.0036 −0.0194 | 4.38 | 18.971 | 13 |
| 253 | Ta 41 | −0.0200 −0.0000 0.0000 | −0.23 | 13.579 | 13 |
| 254 | Ta 41 | −0.0018 −0.0199 0.0000 | 2.22 | 14.521 | 13 |
| 255 | Ta 41 | −0.0031 −0.0036 −0.0194 | 2.46 | 19.122 | 15 |
| 256 | Ta 42 | −0.0200 −0.0000 0.0000 | 4.54 | 21.482 | 15 |
| 257 | Ta 42 | −0.0018 −0.0199 0.0000 | 3.88 | 19.159 | 13 |
| 258 | Ta 42 | −0.0031 −0.0036 −0.0194 | 4.10 | 18.857 | 13 |
| 259 | Ta 43 | −0.0200 −0.0000 0.0000 | 5.82 | 10.559 | 15 |
| 260 | Ta 43 | −0.0018 −0.0199 0.0000 | 1.74 | 15.512 | 13 |
| 261 | Ta 43 | −0.0031 −0.0036 −0.0194 | 5.97 | 18.907 | 15 |
| 262 | Ta 44 | −0.0200 −0.0000 0.0000 | 5.71 | 13.596 | 15 |
| 263 | Ta 44 | −0.0018 −0.0199 0.0000 | 2.70 | 14.166 | 13 |
| 264 | Ta 44 | −0.0031 −0.0036 −0.0194 | 2.54 | 18.870 | 13 |

## The run that the report quotes

```
DAV:   7    -0.103568522795E+04   -0.25440E-03   -0.34271E-03  2280   0.190E-01    0.413E-01
DAV:   8    -0.103568526810E+04   -0.40143E-04   -0.99263E-04  1872   0.113E-01    0.146E-01
DAV:   9    -0.103568527366E+04   -0.55652E-05   -0.84715E-04  2184   0.820E-02    0.128E-01
DAV:  10    -0.103568527275E+04    0.90840E-06   -0.13870E-04  1624   0.272E-02    0.799E-02
DAV:  11    -0.103568526047E+04    0.12283E-04   -0.80759E-05  2272   0.364E-02    0.423E-02
DAV:  12    -0.103568527442E+04   -0.13947E-04   -0.47098E-05  1544   0.131E-02    0.216E-02
DAV:  13    -0.103568527363E+04    0.79098E-06   -0.46848E-06  1488   0.104E-02
   1 F= -.10356853E+04 E0= -.10356853E+04  d E =-.793150E-08
```

```
  FREE ENERGIE OF THE ION-ELECTRON SYSTEM (eV)
  ---------------------------------------------------
  free  energy   TOTEN  =     -1035.68527363 eV

  energy  without entropy=    -1035.68527362  energy(sigma->0) =    -1035.68527362
 POSITION                                       TOTAL-FORCE (eV/Angst)
 -----------------------------------------------------------------------------------
      9.83449      7.87298     12.46635         0.071690      0.070524     -0.053675
      5.16890      1.62931      3.81636        -0.001011     -0.004356     -0.001078
      6.35322      7.87260     12.48198        -0.097249      0.040199     -0.024850
      1.45703      1.41456      3.62067         0.068221     -0.183454     -0.638385
      4.06218      4.22934     11.82792         0.007000     -0.015260     -0.003629
      4.16485      9.47480      6.61860         0.006589      0.004846     -0.012626
      5.50866      2.96690      2.66095         0.006891     -0.004863      0.001098
      2.43524     10.38509      3.21366         0.001209      0.115052      0.045856
      5.01908      2.10856      5.54613         0.002509      0.030513      0.035248
      8.11729      4.17030     11.76579        -0.012548     -0.021735      0.006530
      8.13647      9.49540      6.37212        -0.003563      0.012468      0.010988
      1.74143      2.19128      1.99802        -0.036018     -0.121178      0.205021
      6.09534     10.65535      3.23677         0.010233     -0.009689     -0.010690
      1.26702      2.14817      5.21898        -0.039362      0.106669      0.314540
      7.46270      3.33304      0.97425        -0.011657     -0.028165     -0.024265
      2.19325      8.05456      7.46216         0.010415     -0.003608      0.027615
      6.40657      5.12980      4.10752         0.066205      0.026022     -0.106012
      2.19957      2.50296     11.78442        -0.014135      0.017587      0.038514
      4.19880      5.55528     14.10813        -0.006668      0.001699     -0.005999
      4.21340      9.85350     10.59816        -0.003244     -0.049731      0.036661
      3.06124      1.31177      7.11656         0.027526      0.002226      0.020412
      3.00891     10.56057      0.57992        -0.014031      0.016194      0.054429
      4.17770      6.23280     10.10463        -0.008310      0.039675     -0.038816
      8.10861      9.34076     15.53723        -0.011089      0.012341      0.028128
      4.57073      4.63339      6.13549         0.020453     -0.071029      0.171283
      4.33244      8.82891      4.08578        -0.011577      0.007184      0.022467
      3.50364      3.98801      1.31482         0.008762      0.044060     -0.028494
      6.19844      8.12965      7.47907        -0.014117      0.016321      0.026623
      7.49507     11.63450     13.43017         0.019610     -0.042940      0.030783
      6.05633      2.70121     11.13055         0.003095      0.042646     -0.077681
      8.02688      5.15264     14.17640        -0.010540     -0.012946     -0.015367
      8.15459     10.22274     10.11517        -0.010589     -0.006135     -0.030891
      7.15862      1.36942      6.90217        -0.020100      0.013292     -0.030375
      5.77195     10.32094      0.68820         0.010425     -0.001034      0.004090
      8.11816      5.87678      9.78586        -0.001720      0.004604      0.012371
      4.14897      9.20875     14.89492        -0.022318      0.045159     -0.025803
      1.22784      4.77365      5.11781        -0.108743      0.034881     -0.035578
      8.12692      8.97176      3.75646         0.017217      0.026662     -0.027043
      4.18423      7.91677     12.51209        -0.020736      0.017530      0.068238
      9.67918      7.38640     14.40131        -0.078940     -0.043997      0.047783
      9.70136      8.05841     10.48920        -0.145994     -0.020713     -0.047672
      8.07374      9.06527     12.68720         0.012693     -0.001327      0.017491
      6.49847      7.42235     14.43299         0.184166     -0.085437      0.100275
      6.53745      8.06921     10.49332         0.149351     -0.020756     -0.087520
 -----------------------------------------------------------------------------------
    total drift:                                0.001444     -0.000789      0.000220
```

## Frequencies at the wave vectors that the supercell holds, in THz

Further known sources of error: the mesh of k-points or wave vectors.
